# A search for hops corrected by DFT for S5: MgAlAt5

Its self-consistent runs
| Program | Functional | Cutoff (eV) | Cell | Å³/atom | k-points | Energy (eV) | Pressure (GPa) | Largest force (eV/Å) |
| --- | --- | --- | --- | --- | --- | --- | --- | --- |
| VASP | r2scan+rvv10 (charge +1) | 600 | Mg8Al8At40Li1 | 40.465 | 1 | −2500.23019 | −0.472 | 0.1042 |
| VASP | r2scan+rvv10 (charge +1) | 600 | Mg8Al8At40Li1 | 40.465 | 1 | −2500.23021 | −0.471 | 0.0920 |
| VASP | r2scan+rvv10 (charge +1) | 600 | Mg8Al8At40Li1 | 40.465 | 1 | −2500.11350 | −0.488 | 0.0959 |
| VASP | r2scan+rvv10 (charge +1) | 600 | Mg8Al8At40Li1 | 40.465 | 1 | −2500.13513 | −0.567 | 0.0307 |
| VASP | r2scan+rvv10 (charge +1) | 600 | Mg8Al8At40Li1 | 40.465 | 1 | −2500.11520 | −0.499 | 0.1042 |
| VASP | r2scan+rvv10 (charge +1) | 600 | Mg8Al8At40Li1 | 40.465 | 1 | −2500.13279 | −0.563 | 0.0247 |
| VASP | r2scan+rvv10 (charge +1) | 600 | Mg8Al8At40Li1 | 40.465 | 1 | −2499.97005 | −0.418 | 0.1216 |
| VASP | r2scan+rvv10 (charge +1) | 600 | Mg8Al8At40Li1 | 40.465 | 1 | −2499.98732 | −0.487 | 0.0304 |
| VASP | r2scan+rvv10 (charge +1) | 600 | Mg8Al8At40Li1 | 40.465 | 1 | −2499.96421 | −0.425 | 0.1141 |
| VASP | r2scan+rvv10 (charge +1) | 600 | Mg8Al8At40Li1 | 40.465 | 1 | −2499.98855 | −0.490 | 0.0320 |
| VASP | r2scan+rvv10 (charge +1) | 600 | Mg8Al8At40Li1 | 40.465 | 1 | −2499.98418 | −0.441 | 0.0986 |
| VASP | r2scan+rvv10 (charge +1) | 600 | Mg8Al8At40Li1 | 40.465 | 1 | −2499.97371 | −0.456 | 0.1121 |
| VASP | r2scan+rvv10 (charge +1) | 600 | Mg8Al8At40Li1 | 40.465 | 1 | −2499.98957 | −0.503 | 0.0402 |
| VASP | r2scan+rvv10 (charge +1) | 600 | Mg8Al8At40Li1 | 40.465 | 1 | −2499.96687 | −0.419 | 0.1193 |
| VASP | r2scan+rvv10 (charge +1) | 600 | Mg8Al8At40Li1 | 40.465 | 1 | −2499.98675 | −0.494 | 0.0293 |
